# The study of a defect in HSE06 for F1-4: Cs5NaSb2O8

Its self-consistent runs, the preliminary ones and those for corrections included. Energies and band edges depend on the cutoff and k-points, and different programs and functionals share no zero. A gap that is reported also takes in k-points off these meshes
| Program | Functional | Cutoff (eV) | Cell | Å³/atom | k-points | Energy (eV) | Band edges on its mesh (eV) | Pressure (GPa) | Largest force (eV/Å) |
| --- | --- | --- | --- | --- | --- | --- | --- | --- | --- |
| Our DFT code | r2scan+rvv10 | 500 | Cs10Na2Sb4O16 | 22.338 | 10 | −94908.61254 | 4.6111 8.1539 | −0.258 | 0.1232 |
| Our DFT code | r2scan+rvv10 | 500 | Cs10Na2Sb4O16 | 22.290 | 10 | −94908.61890 | 4.6357 8.2062 | −0.000 | 0.0008 |
| Our DFT code | r2scan+rvv10 | 500 | Cs10Na2Sb4O16 | 22.290 | 28 | −94908.61906 | 4.6357 8.2062 | −0.000 | 0.0008 |
| Our DFT code | r2scan (the frozen core as stored) | 500 | Cs10Na2Sb4O16 | 22.290 | 10 | −94943.61651 | 4.6600 8.2855 | 0.907 | 0.0349 |
| Our DFT code | r2scan (the frozen core as stored) | 500 | Cs10Na2Sb4O16 | 22.290 | 28 | −94943.61666 | 4.6600 8.2855 | 0.907 | 0.0349 |
| Our DFT code | r2scan (the frozen core as stored) | 500 | Cs10Na2Sb4O16 | 22.290 | 28 | −94943.61666 | 4.6600 8.2855 |  |  |
| Our DFT code | hse06 (the frozen core as stored) | 500 | Cs10Na2Sb4O16 | 22.290 | 6 | −94769.38468 | 3.8621 8.5221 |  |  |
| Our DFT code | r2scan (the frozen core as stored) | 500 | Cs10Na2Sb4O16 | 22.290 | 19 | −94943.61662 | 4.6600 8.2855 | 0.907 | 0.0349 |
| VASP | r2scan | 420 | Cs10Na2Sb4O16 | 22.290 | 19 | −511.28027 |  | 0.075 | 0.1570 |
| VASP | r2scan+rvv10 | 420 | Cs10Na2Sb4O16 | 22.290 | 19 | −503.34468 |  | −0.746 | 0.2025 |
| Our DFT code | r2scan | 500 | Cs10Na2Sb4O16 | 22.290 | 10 | −94943.64366 | 4.6595 8.2860 | 0.903 | 0.0361 |
| Our DFT code | r2scan | 500 | Cs10Na2Sb4O16 | 22.290 | 28 | −94943.64381 | 4.6595 8.2860 | 0.903 | 0.0361 |
| Our DFT code | r2scan | 500 | Cs10Na2Sb4O16 | 22.290 | 10 | −94943.64366 | 4.6595 8.2860 |  |  |
| Our DFT code | r2scan | 500 | Cs10Na2Sb4O16 | 22.290 | 10 | −94943.64367 | 4.6594 8.2860 |  |  |

Its other runs
| Program | Run | Functional | Cutoff or basis | Atoms | k-mesh | Charge | Energy (eV) | Levels round the gap (eV) |
| --- | --- | --- | --- | --- | --- | --- | --- | --- |
| VASP | supercell | pbesol | 300 eV | 64 | one point |  | −328.77763 | 0.975 0.989 4.239 4.691 |
| VASP | supercell | pbesol | 300 eV | 64 | one point | +1 | −334.89356 | 1.040 1.090 4.271 4.666 |
| VASP | supercell | pbesol | 300 eV | 64 | one point | -1 | −326.39461 | 1.096 4.217 4.620 4.722 |
| VASP | supercell | pbesol | 300 eV | 64 | one point | -1 | −326.40236 | 1.093 4.219 4.622 4.726 |
| VASP | supercell | pbesol | 300 eV | 64 | one point | -1 | −326.40092 | 1.093 4.219 4.624 4.723 |
| VASP | supercell | pbesol | 300 eV | 64 | one point | -1 | −326.40601 | 1.095 4.215 4.618 4.721 |
| VASP | supercell | pbesol | 300 eV | 64 | one point |  | −330.64955 | 1.076 4.218 4.613 4.713; 1.059 1.085 4.272 4.678 |
| VASP | supercell | pbesol | 300 eV | 64 | one point |  | −330.64896 | 1.082 4.222 4.618 4.716; 1.061 1.091 4.276 4.683 |
| VASP | supercell | r2scan+rvv10 | 420 eV | 64 | one point |  | −1006.77374 | 0.584 0.603 4.591 5.084 |
| VASP | supercell | r2scan+rvv10 | 420 eV | 64 | one point | +1 | −1015.48331 | 0.658 0.713 4.626 5.054 |
| VASP | supercell | hse06 | 420 eV | 64 | one point | +1 | −396.21168 | −0.135 −0.074 4.968 5.464 |
| VASP | supercell | hse06 | 420 eV | 64 | one point |  | −390.51208 | −0.213 −0.188 4.928 5.478 |
| VASP | supercell | hse06 | 420 eV | 64 | one point |  | −391.26651 | −0.099 4.696 5.288 5.405; −0.125 −0.091 4.956 5.465 |
